# Searches of neighbouring compositions: CsZnCuF4

DFT here is VASP in r²SCAN+rVV10. “The potential” is a learned interatomic potential.

CsZn2CuF6, as DFT relaxed it:
Immm; a 4.114, b 9.480, c 15.465, α 90.0, β 90.0, γ 90.0
Cs 4h 0.500 0.694 0.000
Zn 8l 0.000 0.657 0.797
Cu 4i 0.500 0.500 0.384
F 4j 0.000 0.500 0.114
F 8l 0.500 0.317 0.792
F 8l 0.000 0.194 0.110
F 4j 0.000 0.500 0.288
Cs has 10 F at 2.87–3.27 Å; Zn has 6 F at 1.99–2.07 Å; Cu has 2 F at 1.84 Å.

The relaxation of CsZn2CuF6 on the coarser k-mesh, printed by the script:
step   energy/eV  volume/Å³  force/(eV/Å)  pressure/GPa  cycles
   1  -189.08192    306.025        0.2219        -0.082      12
   2  -189.08042    299.942         0.227         1.073      16
   3  -189.11214    302.919        0.0334         0.062      16
   4  -189.11445     302.12        0.0269          0.07      13
   5  -189.11534    301.085        0.0123         0.141      13
   6   -189.1156     301.55        0.0029         0.038      18

VASP's OSZICAR for CsZn2CuF6, on the final 6×3×3 k-mesh:
       N       E                     dE             d eps       ncg     rms          rms(c)
DAV:   1    -0.189169449601E+03   -0.18917E+03   -0.40377E+00  5888   0.189E+01    0.394E+00
DAV:   2    -0.189160453976E+03    0.89956E-02   -0.14121E+00  6224   0.884E+00    0.280E+00
DAV:   3    -0.189118390289E+03    0.42064E-01   -0.26945E-01  5224   0.414E+00    0.142E+00
DAV:   4    -0.189116732125E+03    0.16582E-02   -0.29203E-02  7488   0.122E+00    0.792E-01
DAV:   5    -0.189115081210E+03    0.16509E-02   -0.72756E-03  7144   0.847E-01    0.787E-02
DAV:   6    -0.189115076787E+03    0.44235E-05   -0.13323E-03  7168   0.562E-01    0.378E-02
DAV:   7    -0.189115054421E+03    0.22366E-04   -0.95747E-05  6696   0.154E-01    0.209E-02
DAV:   8    -0.189115043169E+03    0.11251E-04   -0.86779E-06  3576   0.576E-02    0.121E-02
DAV:   9    -0.189115030765E+03    0.12404E-04   -0.55197E-06  3336   0.546E-02    0.462E-03
DAV:  10    -0.189115031618E+03   -0.85263E-06   -0.49928E-06  2920   0.455E-02
   1 F= -.18911503E+03 E0= -.18911503E+03  d E =-.723417E-27

Cs3Zn2Cu2F9, as DFT relaxed it:
Cm; a 11.275, b 6.015, c 10.012, α 90.0, β 124.2, γ 90.0
Cs 2a 0.677 0.000 0.030
Cs 2a 0.960 0.000 0.595
Cs 2a 0.664 0.500 0.313
Zn 2a 0.898 0.500 0.147
Zn 2a 0.063 0.500 0.479
Cu 4b 0.319 0.749 0.813
F 2a 0.194 0.000 0.985
F 4b 0.214 0.253 0.596
F 4b 0.912 0.723 0.313
F 2a 0.117 0.500 0.313
F 4b 0.932 0.253 0.030
F 2a 0.021 0.500 0.641
Cs has 10 or 12 F at 2.98–3.49 Å; Zn has 6 F at 1.93–2.07 Å; Cu has 2 F at 1.80 Å.

The relaxation of Cs3Zn2Cu2F9 on the coarser k-mesh, printed by the script:
step   energy/eV  volume/Å³  force/(eV/Å)  pressure/GPa  cycles
   1  -180.83834    284.798        0.1166        -0.219      11
   2  -180.84546    279.138        0.1207         0.356      13
   3   -180.8604    279.798        0.0145         0.059      14
   4  -180.86056    280.765        0.0105        -0.119      14

VASP's OSZICAR for Cs3Zn2Cu2F9, on the final 5×4×3 k-mesh:
       N       E                     dE             d eps       ncg     rms          rms(c)
DAV:   1    -0.180944598334E+03   -0.18094E+03   -0.28915E+00  8400   0.218E+01    0.334E+00
DAV:   2    -0.180900878564E+03    0.43720E-01   -0.14211E+00  8752   0.221E+01    0.293E+00
DAV:   3    -0.180862261138E+03    0.38617E-01   -0.26810E-01  8424   0.577E+00    0.162E+00
DAV:   4    -0.180862960066E+03   -0.69893E-03   -0.30665E-02 10216   0.146E+00    0.914E-01
DAV:   5    -0.180862137835E+03    0.82223E-03   -0.54203E-03  9872   0.698E-01    0.188E-01
DAV:   6    -0.180862040180E+03    0.97655E-04   -0.10960E-03 10328   0.463E-01    0.652E-02
DAV:   7    -0.180862042133E+03   -0.19526E-05   -0.17776E-04  9808   0.135E-01    0.348E-02
DAV:   8    -0.180862040125E+03    0.20074E-05   -0.13574E-05  6072   0.650E-02
   1 F= -.18086204E+03 E0= -.18086204E+03  d E =-.174388E-16

Cs2Zn2CuF7, as DFT relaxed it:
P-1; a 8.390, b 8.967, c 11.096, α 95.5, β 98.1, γ 100.0
Cs 2i 0.409 0.380 0.803
Cs 2i 0.464 0.920 0.662
Cs 2i 0.024 0.088 0.835
Cs 2i 0.082 0.629 0.684
Zn 2i 0.153 0.107 0.480
Zn 2i 0.163 0.605 0.016
Zn 2i 0.352 0.888 0.014
Zn 2i 0.342 0.388 0.464
Cu 2i 0.246 0.723 0.368
Cu 2i 0.287 0.255 0.100
F 2i 0.228 0.922 0.396
F 2i 0.293 0.446 0.061
F 2i 0.298 0.761 0.153
F 2i 0.213 0.214 0.337
F 2i 0.395 0.203 0.553
F 2i 0.363 0.687 0.922
F 2i 0.286 0.057 0.120
F 2i 0.261 0.524 0.345
F 2i 0.136 0.326 0.548
F 2i 0.104 0.798 0.946
F 2i 0.088 0.968 0.601
F 2i 0.024 0.445 0.888
F 2i 0.435 0.570 0.591
F 2i 0.407 0.045 0.903
Cs has 8 to 10 F at 2.83–3.49 Å; Zn has 6 F at 1.99–2.16 Å; Cu has 2 F at 1.80–1.82 Å.

The relaxation of Cs2Zn2CuF7 on the coarser k-mesh, printed by the script:
step   energy/eV  volume/Å³  force/(eV/Å)  pressure/GPa  cycles
   1  -518.44026    820.957        0.2417        -0.017      10
   2  -518.46136    804.632        0.2382         0.539      16
   3  -518.49816    807.358        0.0408        -0.006      14
   4  -518.50067    807.648        0.0398         0.019      13

VASP's OSZICAR for Cs2Zn2CuF7, on the final 3×3×2 k-mesh:
       N       E                     dE             d eps       ncg     rms          rms(c)
DAV:   1    -0.518686204298E+03   -0.51869E+03   -0.10397E+01  7110   0.160E+01    0.672E+00
DAV:   2    -0.518590820161E+03    0.95384E-01   -0.37949E+00  8295   0.143E+01    0.453E+00
DAV:   3    -0.518503254836E+03    0.87565E-01   -0.79758E-01  7665   0.443E+00    0.259E+00
DAV:   4    -0.518498503531E+03    0.47513E-02   -0.70660E-02  9420   0.127E+00    0.141E+00
DAV:   5    -0.518496023748E+03    0.24798E-02   -0.20591E-02  9555   0.723E-01    0.174E-01
DAV:   6    -0.518496097753E+03   -0.74004E-04   -0.48855E-03  8040   0.520E-01    0.109E-01
DAV:   7    -0.518496081313E+03    0.16439E-04   -0.91979E-04  8520   0.280E-01    0.570E-02
DAV:   8    -0.518496069767E+03    0.11546E-04   -0.11309E-04  6105   0.674E-02
   1 F= -.51849607E+03 E0= -.51849607E+03  d E =-.756916E-12

CsCuF3, as DFT relaxed it:
I4/mcm; a 6.272, b 6.272, c 7.949, α 90.0, β 90.0, γ 90.0
Cs 4a 0.000 0.000 0.750
Cu 4d 0.500 0.000 0.000
F 8h 0.290 0.790 0.500
F 4b 0.500 0.000 0.250
Cs has 12 F at 3.00–3.14 Å; Cu has 4 F at 1.86–1.99 Å.

The relaxation of CsCuF3 on the coarser k-mesh, printed by the script:
step   energy/eV  volume/Å³  force/(eV/Å)  pressure/GPa  cycles
   1  -114.22509      158.4        0.2166         0.882      20
   2   -114.2213    155.249        0.2314         1.648      12
   3  -114.24291    157.252        0.0133        -0.104      17
   4  -114.24275    156.345        0.0032         0.074      13

VASP's OSZICAR for CsCuF3, on the final 5×5×5 k-mesh:
       N       E                     dE             d eps       ncg     rms          rms(c)
DAV:   1     0.127352822651E+04    0.12735E+04   -0.40920E+04  4032   0.173E+03
DAV:   2     0.934691749004E+02   -0.11801E+04   -0.11188E+04  6256   0.756E+02
DAV:   3    -0.137094585984E+03   -0.23056E+03   -0.22407E+03  6632   0.307E+02
DAV:   4    -0.148963189061E+03   -0.11869E+02   -0.11651E+02  6400   0.954E+01
DAV:   5    -0.149351182568E+03   -0.38799E+00   -0.38503E+00  6512   0.157E+01
DAV:   6    -0.149365792246E+03   -0.14610E-01   -0.14572E-01  6448   0.320E+00    0.214E+01
DAV:   7    -0.115848063924E+03    0.33518E+02   -0.30896E+01  4976   0.495E+01    0.259E+01
DAV:   8    -0.114805644996E+03    0.10424E+01   -0.55973E+00  6296   0.214E+01    0.203E+01
DAV:   9    -0.114239088927E+03    0.56656E+00   -0.25216E+00  6480   0.161E+01    0.104E+01
DAV:  10    -0.114280963694E+03   -0.41875E-01   -0.11021E+00  7232   0.987E+00    0.302E+00
DAV:  11    -0.114243781342E+03    0.37182E-01   -0.25780E-01  5488   0.803E+00    0.160E+00
DAV:  12    -0.114240527801E+03    0.32535E-02   -0.10643E-01  6648   0.307E+00    0.748E-01
DAV:  13    -0.114241953434E+03   -0.14256E-02   -0.15149E-02  6568   0.118E+00    0.443E-01
DAV:  14    -0.114242404909E+03   -0.45147E-03   -0.13164E-03  5152   0.517E-01    0.316E-01
DAV:  15    -0.114242612133E+03   -0.20722E-03   -0.62969E-04  6992   0.250E-01    0.137E-01
DAV:  16    -0.114242585651E+03    0.26482E-04   -0.14634E-04  6592   0.187E-01    0.684E-02
DAV:  17    -0.114242585745E+03   -0.94165E-07   -0.34474E-05  5360   0.774E-02    0.351E-02
DAV:  18    -0.114242595917E+03   -0.10171E-04   -0.67147E-06  3760   0.351E-02    0.154E-02
DAV:  19    -0.114242596921E+03   -0.10041E-05   -0.49095E-06  3176   0.277E-02
   1 F= -.11424260E+03 E0= -.11424260E+03  d E =-.428701E-12  mag=     2.0000

The lowest states of the two searches for Cs2Zn2Cu3F9, in the potential:
group  atoms  Å³/atom  meV/atom
P21/m     32    18.25       0.0
P31m      48    18.32       2.0
P21/m     32    18.28       2.3
P-1       16    17.14      10.0
C2        32    18.53      10.0
P3m1      16    18.62      10.8
P1        16    18.62      10.8
P-1       32    17.96      14.0
P1        32    17.30      14.6
P1        64    17.80      16.3
P1        64    17.71      18.4
P1        16    18.24      19.5

The lowest of them:
P21/m; a 8.581, b 6.362, c 11.462, α 90.0, β 111.1, γ 90.0
Cs 2e 0.845 0.250 0.424
Cs 2e 0.060 0.750 0.902
Zn 2e 0.166 0.250 0.760
Zn 2e 0.840 0.250 0.744
Cu 2e 0.570 0.750 0.405
Cu 4f 0.541 0.021 0.830
F 4f 0.329 0.013 0.829
F 2e 0.363 0.750 0.413
F 2e 0.221 0.250 0.600
F 4f 0.972 0.045 0.679
F 4f 0.752 0.029 0.831
F 2e 0.934 0.750 0.108
Cs has 10 or 11 F at 2.93–3.23 Å; Zn has 6 F at 1.99–2.06 Å; Cu has 2 F at 1.81–1.82 Å.

The lowest states of the two searches for Cs3Zn2Cu2F9, in the potential:
group  atoms  Å³/atom  meV/atom
Fmm2      16    17.80       0.0
Fmm2      16    17.81       0.0
P1        32    17.67       5.2
P1        32    17.74       6.5
P1        32    17.76       6.6
P1        32    17.52       7.8
P1        16    17.47       9.9
P1        16    17.47       9.9
P1        16    17.34      10.0
P1        16    17.34      10.0
P1        32    17.60      10.7
Cm        16    17.30      13.6

The lowest of them:
Cm; a 11.223, b 6.127, c 9.999, α 90.0, β 124.1, γ 90.0
Cs 2a 0.818 0.500 0.962
Cs 2a 0.543 0.500 0.412
Cs 2a 0.840 0.000 0.688
Zn 2a 0.602 0.000 0.853
Zn 2a 0.436 0.000 0.521
Cu 4b 0.180 0.250 0.187
F 2a 0.306 0.500 0.013
F 4b 0.286 0.758 0.405
F 4b 0.588 0.217 0.687
F 2a 0.383 0.000 0.687
F 4b 0.569 0.759 0.970
F 2a 0.479 0.000 0.360
Cs has 10 or 12 F at 2.99–3.50 Å; Zn has 6 F at 1.92–2.06 Å; Cu has 2 F at 1.80 Å.

The lowest states of the two searches for CsZn2Cu2F7, in the potential:
group  atoms  Å³/atom  meV/atom
Pm        24    14.96       0.0
P-1       24    16.07       1.6
P-1       24    16.10       1.6
Ama2      24    14.84       3.8
P1        24    15.15       5.7
P1        24    16.41       6.7
P-1       24    16.31       7.2
P1        24    15.18       8.5
C2/m      24    14.58      11.4
P-1       24    15.24      11.5
P-1       24    15.03      12.9
P-1       24    15.14      13.4

The lowest of them:
P1; a 6.378, b 7.085, c 8.649, α 66.7, β 90.0, γ 89.9
Cs 0.894 0.964 0.500
Cs 0.394 0.469 0.498
Zn 0.141 0.463 0.003
Zn 0.647 0.463 0.003
Zn 0.894 0.350 0.743
Zn 0.894 0.585 0.255
Cu 0.394 0.091 0.268
Cu 0.394 0.826 0.733
Cu 0.133 0.967 0.995
Cu 0.654 0.967 0.994
F 0.894 0.478 0.499
F 0.394 0.950 0.500
F 0.115 0.136 0.767
F 0.118 0.383 0.246
F 0.670 0.800 0.223
F 0.667 0.546 0.759
F 0.894 0.272 0.003
F 0.394 0.266 0.038
F 0.394 0.661 0.967
F 0.893 0.656 0.997
F 0.673 0.137 0.767
F 0.669 0.383 0.246
F 0.117 0.799 0.224
F 0.120 0.546 0.759
Cs has 11 or 12 F at 3.05–3.64 Å; Zn has 6 F at 1.94–2.10 Å; Cu has 2 F at 1.85–1.89 Å.

The lowest states of the two searches for Cs2Zn2CuF7, in the potential:
group  atoms  Å³/atom  meV/atom
P-1       48    17.10       0.0
P-1       48    17.05       0.5
P-1       24    17.48       1.6
P-1       24    16.34       1.8
P-1       24    16.34       1.8
P1        48    16.94       2.1
P1        48    16.94       2.2
P-1       24    17.86       2.5
P-1       48    17.17       3.4
P-1       24    17.21       3.4
P-1       48    17.18       3.5
P1        24    16.89       3.5

The lowest of them:
P-1; a 8.409, b 8.972, c 11.259, α 96.2, β 98.1, γ 99.8
Cs 2i 0.412 0.383 0.800
Cs 2i 0.468 0.923 0.663
Cs 2i 0.018 0.085 0.833
Cs 2i 0.081 0.632 0.689
Zn 2i 0.152 0.108 0.481
Zn 2i 0.164 0.604 0.015
Zn 2i 0.351 0.888 0.014
Zn 2i 0.340 0.389 0.465
Cu 2i 0.242 0.724 0.372
Cu 2i 0.290 0.256 0.096
F 2i 0.229 0.924 0.398
F 2i 0.297 0.446 0.054
F 2i 0.301 0.760 0.148
F 2i 0.212 0.213 0.340
F 2i 0.391 0.204 0.553
F 2i 0.358 0.687 0.920
F 2i 0.288 0.058 0.120
F 2i 0.255 0.523 0.350
F 2i 0.134 0.328 0.545
F 2i 0.104 0.799 0.950
F 2i 0.086 0.972 0.601
F 2i 0.020 0.447 0.889
F 2i 0.438 0.570 0.590
F 2i 0.408 0.042 0.905
Cs has 8 to 10 F at 2.82–3.47 Å (and, at one site, the next at 3.46); Zn has 6 F at 1.98–2.15 Å; Cu has 2 F at 1.81–1.82 Å.

The lowest states of the two searches for Cs2ZnCu2F6, in the potential:
group  atoms  Å³/atom  meV/atom
C2/m      11    18.03       0.0
C2/m      11    18.03       0.0
C2/m      22    18.04       0.0
C2/m      22    18.04       0.0
C2/m      22    18.16       1.0
Pnnm      22    17.99       1.4
Pnnm      22    17.99       1.4
Cm        22    17.35       3.6
C2        22    18.19       6.4
C2/c      22    18.21       6.9
P1        22    18.21       7.6
P1        22    18.04       7.8

The lowest of them:
C2/m; a 11.801, b 6.004, c 5.795, α 90.0, β 104.9, γ 90.0
Cs 4i 0.793 0.000 0.781
Zn 2b 0.000 0.500 0.000
Cu 4h 0.000 0.745 0.500
F 8j 0.570 0.241 0.819
F 4i 0.643 0.000 0.263
Cs has 7 F at 2.91–3.12 Å; Zn has 6 F at 1.96–2.08 Å; Cu has 2 F at 1.82 Å.

The lowest states of the two searches for CsZn2CuF6, in the potential:
group  atoms  Å³/atom  meV/atom
Immm      20    15.30       0.0
P-1       20    15.89      16.0
P1        20    15.88      17.5
P1        20    15.99      17.5
P1        20    15.64      17.5
P1        40    15.62      18.7
P1        20    15.59      18.8
P-1       20    17.38      21.2
P1        20    15.90      24.4
R3        10    17.18      25.4
P-1       20    15.34      25.8
P1        20    17.22      28.0

The lowest of them:
Immm; a 4.081, b 9.508, c 15.773, α 90.0, β 90.0, γ 90.0
Cs 4h 0.500 0.694 0.000
Zn 8l 0.000 0.658 0.799
Cu 4i 0.500 0.500 0.379
F 4j 0.000 0.500 0.114
F 8l 0.500 0.314 0.791
F 8l 0.000 0.195 0.110
F 4j 0.000 0.500 0.282
Cs has 10 F at 2.88–3.30 Å; Zn has 6 F at 1.98–2.06 Å; Cu has 2 F at 1.86 Å.
